# HSE06 under pressure for S17: KAsPo3

Its self-consistent runs, the preliminary ones and those for corrections included. Energies and band edges depend on the program, functional, cutoff and k-points. A gap that is reported also takes in k-points off these meshes. Runs below the relaxed volume are left out, though the results use them
| Program | Functional | Cutoff (eV) | Cell | Å³/atom | k-points | Energy (eV) | Band edges on its mesh (eV) | Pressure (GPa) | Largest force (eV/Å) |
| --- | --- | --- | --- | --- | --- | --- | --- | --- | --- |
| Our DFT code | r2scan+rvv10 | 500 | K2As2Po6 | 37.451 | 62 | −114224.74303 | 7.7658 8.3631 | 0.006 | 0.0012 |
| Our DFT code | r2scan+rvv10 | 500 | K2As2Po6 | 37.827 | 62 | −114224.74014 | 7.6257 8.2487 | −0.162 | 0.0009 |
| Our DFT code | r2scan+rvv10 | 500 | K2As2Po6 | 37.827 | 62 | −114224.73995 | 7.6308 8.2538 | −0.140 | 0.0013 |
| Our DFT code | r2scan+rvv10 | 500 | K2As2Po6 | 37.827 | 62 | −114224.74074 | 7.6180 8.2275 | −0.160 | 0.0022 |
| Our DFT code | r2scan+rvv10 | 500 | K2As2Po6 | 37.451 | 62 | −114224.73933 | 7.7685 8.3664 | −0.008 | 0.0012 |
| Our DFT code | r2scan+rvv10 | 500 | K2As2Po6 | 37.451 | 62 | −114224.73833 | 7.7374 8.3729 | −0.038 | 0.0020 |
| Our DFT code | r2scan+rvv10 | 500 | K2As2Po6 | 37.451 | 62 | −114224.74236 | 7.7639 8.3558 | −0.010 | 0.0015 |
| Our DFT code | r2scan+rvv10 | 500 | K2As2Po6 | 38.207 | 62 | −114224.73541 | 7.4988 8.1269 | −0.279 | 0.0019 |
| Our DFT code | r2scan+rvv10 | 500 | K2As2Po6 | 38.207 | 62 | −114224.73553 | 7.4984 8.1267 | −0.280 | 0.0019 |
| Our DFT code | hse06 | 500 | K2As2Po6 | 37.451 | 14 | −114172.24749 | 7.5542 8.5187 |  |  |
| Our DFT code | r2scan+rvv10 | 500 | K2As2Po6 | 37.451 | 38 | −114224.74351 | 7.8361 8.4845 |  |  |
| Our DFT code | r2scan+rvv10 | 500 | K2As2Po6 | 38.207 | 38 | −114224.73645 | 7.5697 8.2494 |  |  |
| Our DFT code | hse06 | 500 | K2As2Po6 | 37.451 | 14 | −114172.25590 | 7.5880 8.4912 |  |  |
| Our DFT code | hse06 | 500 | K2As2Po6 | 38.207 | 14 | −114172.28636 | 7.3504 8.2589 |  |  |
